# A search under pressure: Ti6Sn2PbBr36

DFT here is VASP in r²SCAN+rVV10.

S854 at 1.5 GPa, as DFT relaxed it:
P-1; a 9.503, b 10.889, c 14.092, α 106.0, β 96.5, γ 112.6
Ti 2i 0.310 0.141 0.148
Ti 2i 0.025 0.192 0.519
Ti 2i 0.639 0.474 0.812
Sn 2i 0.668 0.166 0.333
Pb 1c 0.000 0.500 0.000
Br 2i 0.687 0.720 0.964
Br 2i 0.642 0.615 0.700
Br 2i 0.651 0.950 0.199
Br 2i 0.686 0.383 0.467
Br 2i 0.305 0.947 0.025
Br 2i 0.027 0.385 0.642
Br 2i 0.628 0.275 0.191
Br 2i 0.355 0.054 0.298
Br 2i 0.708 0.057 0.475
Br 2i 0.982 0.278 0.369
Br 2i 0.293 0.279 0.523
Br 2i 0.042 0.054 0.145
Br 2i 0.021 0.053 0.632
Br 2i 0.982 0.276 0.863
Br 2i 0.635 0.281 0.689
Br 2i 0.954 0.611 0.852
Br 2i 0.675 0.387 0.961
Br 2i 0.630 0.611 0.193
Ti has 6 Br at 2.31–2.76 Å; Sn has 6 Br at 2.52–2.68 Å; Pb has 6 Br at 2.59–2.77 Å.

VASP's OSZICAR for S854 at 1.5 GPa, and the stress from its OUTCAR, to which the script adds a correction for the finite basis (the Pulay stress):
       N       E                     dE             d eps       ncg     rms          rms(c)
DAV:   1    -0.715408592686E+03   -0.71541E+03   -0.90857E+00  8768   0.256E+01    0.914E+00
DAV:   2    -0.715123589801E+03    0.28500E+00   -0.45959E+00  8944   0.281E+01    0.120E+01
DAV:   3    -0.712790225136E+03    0.23334E+01   -0.10713E+00  8568   0.234E+01    0.210E+00
DAV:   4    -0.712830598556E+03   -0.40373E-01   -0.37012E-01  9392   0.360E+00    0.680E-01
DAV:   5    -0.712838518865E+03   -0.79203E-02   -0.61327E-02  9356   0.147E+00    0.545E-01
DAV:   6    -0.712837660909E+03    0.85796E-03   -0.10442E-02  9088   0.922E-01    0.220E-01
DAV:   7    -0.712838186943E+03   -0.52603E-03   -0.30408E-03  9336   0.467E-01    0.183E-01
DAV:   8    -0.712837465896E+03    0.72105E-03   -0.62871E-04  9088   0.354E-01    0.359E-02
DAV:   9    -0.712837453323E+03    0.12573E-04   -0.42993E-04  8652   0.707E-02    0.167E-02
DAV:  10    -0.712837459751E+03   -0.64276E-05   -0.13682E-05  3920   0.393E-02
   1 F= -.71283746E+03 E0= -.71283746E+03  d E =-.270078E-91
  in kB      13.61010    13.46754    13.70640     0.03556     0.02615     0.03799
  external pressure =       13.59 kB  Pullay stress =        0.00 kB

S864 at 1.5 GPa, as DFT relaxed it:
P-1; a 9.686, b 10.902, c 13.222, α 74.7, β 69.9, γ 80.3
Ti 2i 0.628 0.160 0.178
Ti 2i 0.034 0.175 0.491
Ti 2i 0.300 0.491 0.842
Sn 2i 0.333 0.667 0.333
Pb 1a 0.000 0.000 0.000
Br 2i 0.161 0.128 0.049
Br 2i 0.157 0.960 0.540
Br 2i 0.507 0.376 0.128
Br 2i 0.511 0.208 0.619
Br 2i 0.809 0.214 0.970
Br 2i 0.483 0.052 0.127
Br 2i 0.486 0.297 0.875
Br 2i 0.508 0.124 0.369
Br 2i 0.151 0.215 0.299
Br 2i 0.190 0.033 0.784
Br 2i 0.178 0.283 0.541
Br 2i 0.849 0.125 0.699
Br 2i 0.825 0.457 0.713
Br 2i 0.821 0.295 0.209
Br 2i 0.486 0.540 0.634
Br 2i 0.154 0.383 0.792
Br 2i 0.153 0.632 0.542
Br 2i 0.181 0.452 0.034
Ti has 6 Br at 2.33–2.75 Å; Sn has 6 Br at 2.51–2.68 Å; Pb has 6 Br at 2.59–2.78 Å.

VASP's OSZICAR for S864 at 1.5 GPa, and the stress from its OUTCAR, to which the script adds a correction for the finite basis (the Pulay stress):
       N       E                     dE             d eps       ncg     rms          rms(c)
DAV:   1    -0.715220256498E+03   -0.71522E+03   -0.88344E+00  6992   0.245E+01    0.882E+00
DAV:   2    -0.714964949654E+03    0.25531E+00   -0.43705E+00  7296   0.271E+01    0.115E+01
DAV:   3    -0.712796269519E+03    0.21687E+01   -0.99218E-01  6968   0.221E+01    0.196E+00
DAV:   4    -0.712838210877E+03   -0.41941E-01   -0.33862E-01  7496   0.351E+00    0.659E-01
DAV:   5    -0.712844197467E+03   -0.59866E-02   -0.58752E-02  7520   0.149E+00    0.482E-01
DAV:   6    -0.712843868411E+03    0.32906E-03   -0.84161E-03  7360   0.819E-01    0.229E-01
DAV:   7    -0.712844205127E+03   -0.33672E-03   -0.26492E-03  7448   0.489E-01    0.178E-01
DAV:   8    -0.712843525197E+03    0.67993E-03   -0.57845E-04  7200   0.343E-01    0.365E-02
DAV:   9    -0.712843511393E+03    0.13804E-04   -0.37826E-04  6904   0.706E-02    0.158E-02
DAV:  10    -0.712843513230E+03   -0.18370E-05   -0.11258E-05  3128   0.411E-02
   1 F= -.71284351E+03 E0= -.71284351E+03  d E =-.831514-114
  in kB      13.49175    13.29923    13.47537    -0.03732    -0.02541     0.05173
  external pressure =       13.42 kB  Pullay stress =        0.00 kB

S573 at 1.5 GPa, as DFT relaxed it:
Cm; a 19.491, b 11.071, c 12.844, α 90.0, β 110.2, γ 90.0
Ti 2a 0.860 0.000 0.552
Ti 2a 0.897 0.000 0.833
Ti 2a 0.693 0.500 0.552
Ti 2a 0.730 0.500 0.833
Ti 2a 0.526 0.000 0.553
Ti 2a 0.565 0.000 0.835
Sn 2a 0.594 0.500 0.147
Sn 2a 0.927 0.500 0.147
Pb 2a 0.760 0.000 0.150
Br 2a 0.716 0.000 0.933
Br 4b 0.724 0.662 0.948
Br 4b 0.890 0.838 0.948
Br 2a 0.654 0.000 0.219
Br 4b 0.669 0.680 0.209
Br 4b 0.502 0.820 0.209
Br 2a 0.775 0.000 0.701
Br 4b 0.769 0.651 0.708
Br 2a 0.610 0.000 0.461
Br 4b 0.783 0.838 0.465
Br 4b 0.617 0.663 0.465
Br 2a 0.552 0.500 0.940
Br 4b 0.558 0.162 0.949
Br 2a 0.992 0.000 0.214
Br 4b 0.839 0.813 0.211
Br 2a 0.609 0.500 0.702
Br 4b 0.602 0.152 0.708
Br 2a 0.944 0.000 0.460
Br 4b 0.949 0.663 0.466
Br 2a 0.885 0.500 0.939
Br 2a 0.825 0.500 0.214
Br 2a 0.943 0.500 0.703
Br 4b 0.936 0.151 0.708
Br 2a 0.778 0.500 0.460
Ti has 5 or 6 Br at 2.33–2.77 Å; Sn has 4 Br at 2.43–2.50 Å; Pb has 4 Br at 2.53–2.62 Å.

VASP's OSZICAR for S573 at 1.5 GPa, and the stress from its OUTCAR, to which the script adds a correction for the finite basis (the Pulay stress):
       N       E                     dE             d eps       ncg     rms          rms(c)
DAV:   1    -0.721757129102E+03   -0.72176E+03   -0.12116E+01  6912   0.481E+01    0.144E+01
DAV:   2    -0.715591462514E+03    0.61657E+01   -0.12338E+01  7216   0.387E+01    0.139E+01
DAV:   3    -0.712988956705E+03    0.26025E+01   -0.27751E+00  7232   0.335E+01    0.391E+00
DAV:   4    -0.712674562270E+03    0.31439E+00   -0.11056E+00  7448   0.643E+00    0.107E+00
DAV:   5    -0.712717726713E+03   -0.43164E-01   -0.23949E-01  7472   0.275E+00    0.114E+00
DAV:   6    -0.712691793182E+03    0.25934E-01   -0.67963E-02  7104   0.327E+00    0.647E-01
DAV:   7    -0.712689116668E+03    0.26765E-02   -0.39736E-02  7392   0.144E+00    0.250E-01
DAV:   8    -0.712687373875E+03    0.17428E-02   -0.95942E-03  7304   0.465E-01    0.105E-01
DAV:   9    -0.712687290739E+03    0.83135E-04   -0.31682E-03  7344   0.266E-01    0.609E-02
DAV:  10    -0.712687236788E+03    0.53952E-04   -0.52381E-04  7072   0.211E-01    0.629E-02
DAV:  11    -0.712687159055E+03    0.77733E-04   -0.25860E-04  6296   0.147E-01    0.166E-02
DAV:  12    -0.712687171011E+03   -0.11956E-04   -0.81941E-05  4888   0.443E-02
   1 F= -.71268717E+03 E0= -.71268717E+03  d E =-.126927E-44
  in kB      13.45298    13.65790    13.87991     0.00000     0.00000     0.03948
  external pressure =       13.66 kB  Pullay stress =        0.00 kB

PbBr2 at 1.5 GPa, as DFT relaxed it:
Pnma; a 7.848, b 4.694, c 9.407, α 90.0, β 90.0, γ 90.0
Pb 4c 0.736 0.250 0.403
Br 4c 0.521 0.250 0.666
Br 4c 0.357 0.750 0.924
Pb has 7 Br at 3.00–3.20 Å.

VASP's OSZICAR for PbBr2 at 1.5 GPa, and the stress from its OUTCAR, to which the script adds a correction for the finite basis (the Pulay stress):
       N       E                     dE             d eps       ncg     rms          rms(c)
DAV:   1    -0.339486090539E+03   -0.33949E+03   -0.20765E+00  2408   0.117E+01    0.111E+00
DAV:   2    -0.339443758029E+03    0.42333E-01   -0.16305E-01  3112   0.325E+00    0.565E-01
DAV:   3    -0.339433302997E+03    0.10455E-01   -0.82184E-02  2872   0.142E+00    0.205E-01
DAV:   4    -0.339432718966E+03    0.58403E-03   -0.84449E-03  2792   0.468E-01    0.125E-01
DAV:   5    -0.339432987673E+03   -0.26871E-03   -0.11771E-03  2760   0.305E-01    0.258E-02
DAV:   6    -0.339432995665E+03   -0.79916E-05   -0.81988E-05  3072   0.689E-02    0.103E-02
DAV:   7    -0.339432991973E+03    0.36919E-05   -0.96871E-06  1800   0.391E-02    0.415E-03
DAV:   8    -0.339432996696E+03   -0.47229E-05   -0.84116E-06  1528   0.156E-02    0.133E-03
DAV:   9    -0.339432997278E+03   -0.58235E-06   -0.17016E-06  1248   0.182E-02
   1 F= -.33943300E+03 E0= -.33943300E+03  d E =-.287838E-21
  in kB      14.54860    14.49594    14.74877    -0.00000     0.00000     0.00000
  external pressure =       14.60 kB  Pullay stress =        0.00 kB

SnBr4 at 1.5 GPa, as DFT relaxed it:
C2/c; a 12.165, b 5.378, c 10.725, α 90.0, β 116.4, γ 90.0
Sn 4e 0.000 0.246 0.250
Br 8f 0.632 0.994 0.686
Br 8f 0.868 0.987 0.052
Sn has 4 Br at 2.45 Å.

VASP's OSZICAR for SnBr4 at 1.5 GPa, and the stress from its OUTCAR, to which the script adds a correction for the finite basis (the Pulay stress):
       N       E                     dE             d eps       ncg     rms          rms(c)
DAV:   1    -0.160496393083E+03   -0.16050E+03   -0.23021E+00  6012   0.164E+01    0.209E+00
DAV:   2    -0.160485209171E+03    0.11184E-01   -0.11179E-01  5956   0.378E+00    0.150E+00
DAV:   3    -0.160491989229E+03   -0.67801E-02   -0.52677E-02  5884   0.275E+00    0.371E-01
DAV:   4    -0.160490785868E+03    0.12034E-02   -0.65802E-03  6276   0.102E+00    0.133E-01
DAV:   5    -0.160490606888E+03    0.17898E-03   -0.63282E-04  6220   0.377E-01    0.475E-02
DAV:   6    -0.160490674530E+03   -0.67642E-04   -0.51648E-05  4964   0.186E-01    0.253E-02
DAV:   7    -0.160490625013E+03    0.49517E-04   -0.13484E-05  3996   0.343E-02    0.587E-03
DAV:   8    -0.160490626040E+03   -0.10270E-05   -0.82406E-07  2604   0.440E-02
   1 F= -.16049063E+03 E0= -.16049063E+03  d E =-.861411E-17
  in kB      14.71334    14.73290    14.63331    -0.00000     0.00000     0.02793
  external pressure =       14.69 kB  Pullay stress =        0.00 kB

TiBr4 at 1.5 GPa, as DFT relaxed it:
C2/c; a 11.872, b 7.310, c 6.229, α 90.0, β 90.4, γ 90.0
Ti 4e 0.000 0.337 0.750
Br 8f 0.119 0.616 0.924
Br 8f 0.873 0.130 0.597
Ti has 6 Br at 2.34–2.70 Å.

VASP's OSZICAR for TiBr4 at 1.5 GPa, and the stress from its OUTCAR, to which the script adds a correction for the finite basis (the Pulay stress):
       N       E                     dE             d eps       ncg     rms          rms(c)
DAV:   1    -0.149979936552E+03   -0.14998E+03   -0.32096E+00  4760   0.395E+01    0.772E+00
DAV:   2    -0.148910670582E+03    0.10693E+01   -0.38117E+00  4768   0.424E+01    0.941E+00
DAV:   3    -0.147699042140E+03    0.12116E+01   -0.10303E+00  4816   0.398E+01    0.216E+00
DAV:   4    -0.147654039574E+03    0.45003E-01   -0.54646E-01  4592   0.530E+00    0.539E-01
DAV:   5    -0.147671358339E+03   -0.17319E-01   -0.30685E-02  4232   0.133E+00    0.766E-01
DAV:   6    -0.147658149634E+03    0.13209E-01   -0.13854E-02  4952   0.243E+00    0.155E-01
DAV:   7    -0.147659086686E+03   -0.93705E-03   -0.65227E-03  4944   0.808E-01    0.199E-01
DAV:   8    -0.147658317773E+03    0.76891E-03   -0.20436E-03  4600   0.609E-01    0.419E-02
DAV:   9    -0.147658328148E+03   -0.10375E-04   -0.41700E-04  4776   0.145E-01    0.168E-02
DAV:  10    -0.147658321465E+03    0.66825E-05   -0.49140E-05  3704   0.327E-02    0.908E-03
DAV:  11    -0.147658323463E+03   -0.19976E-05   -0.62067E-06  2640   0.493E-02
   1 F= -.14765832E+03 E0= -.14765832E+03  d E =-.124445E-19
  in kB      12.83330    12.85454    12.89088     0.00000    -0.00000     0.07821
  external pressure =       12.86 kB  Pullay stress =        0.00 kB

Br at 1.5 GPa, as DFT relaxed it:
Cmce; a 6.467, b 4.074, c 8.561, α 90.0, β 90.0, γ 90.0
Br 8f 0.500 0.151 0.618
Br–Br contacts of 2.36 Å.

VASP's OSZICAR for Br at 1.5 GPa, and the stress from its OUTCAR, to which the script adds a correction for the finite basis (the Pulay stress):
       N       E                     dE             d eps       ncg     rms          rms(c)
DAV:   1    -0.522321570347E+02   -0.52232E+02   -0.50422E-01  6072   0.398E+00    0.352E-01
DAV:   2    -0.522324614912E+02   -0.30446E-03   -0.13225E-02  7616   0.550E-01    0.226E-01
DAV:   3    -0.522322545510E+02    0.20694E-03   -0.31798E-03  6880   0.279E-01    0.403E-02
DAV:   4    -0.522322655601E+02   -0.11009E-04   -0.48451E-04  7320   0.955E-02    0.266E-02
DAV:   5    -0.522322867089E+02   -0.21149E-04   -0.50315E-05  7096   0.391E-02    0.729E-03
DAV:   6    -0.522322860380E+02    0.67090E-06   -0.19985E-06  7432   0.619E-03
   1 F= -.52232286E+02 E0= -.52232286E+02  d E =-.174247E-13
  in kB      14.84756    14.27220    13.72562     0.00000     0.00000     0.00000
  external pressure =       14.28 kB  Pullay stress =        0.00 kB
